# The study of self-trapping for S12: CaTi2V4O15

Its other runs
| Program | Run | Functional | Cutoff or basis | Atoms | k-mesh | Energy (eV) | Levels round the gap (eV) |
| --- | --- | --- | --- | --- | --- | --- | --- |
| VASP | supercell | pbesol | 300 eV | 88 | one point | −770.65511 | −0.219 −0.218 2.393 2.427 |
| VASP | supercell | r2scan+rvv10 | 420 eV | 88 | one point | −942.53809 | −0.842 −0.840 2.172 2.198 |
| VASP | neutral supercell distorted for a carrier | pbesol | 300 eV | 88 | one point | −770.13919 | 0.195 0.493 2.329 2.344 |
| VASP | neutral supercell distorted for a carrier | pbesol | 300 eV | 88 | one point | −769.91569 | 0.126 0.691 2.341 2.376 |
| VASP | neutral supercell distorted for a carrier | pbesol | 300 eV | 88 | one point | −770.05400 | 0.256 0.545 2.338 2.367 |
| VASP | neutral supercell distorted for a carrier | pbesol | 300 eV | 88 | one point | −769.91140 | 0.148 0.696 2.340 2.372 |
| VASP | neutral supercell distorted for a carrier | pbesol | 300 eV | 88 | one point | −769.91332 | 0.127 0.694 2.338 2.373 |
| VASP | neutral supercell distorted for a carrier | r2scan+rvv10 | 420 eV | 88 | one point | −941.91558 | −0.250 0.053 2.081 2.104 |
| VASP | neutral supercell distorted for a carrier | r2scan+rvv10 | 420 eV | 88 | one point | −941.76303 | −0.386 0.158 2.102 2.140 |
| VASP | supercell | pbesol | 300 eV | 88 | one point | −770.65543 | −0.220 −0.218 2.389 2.425 |
| VASP | supercell | pbesol | 300 eV | 88 | one point | −770.65394 | −0.220 −0.217 2.390 2.425 |
| VASP | neutral supercell distorted for a carrier | pbesol | 300 eV | 88 | one point | −770.37970 | −0.023 0.073 2.330 2.345 |
| VASP | neutral supercell distorted for a carrier | pbesol | 300 eV | 88 | one point | −770.37582 | 0.041 0.042 2.329 2.344 |
| VASP | neutral supercell distorted for a carrier | pbesol | 300 eV | 88 | one point | −770.48065 | −0.105 −0.006 2.343 2.358 |
| VASP | neutral supercell distorted for a carrier | pbesol | 300 eV | 88 | one point | −770.50038 | −0.062 −0.054 2.347 2.361 |
| VASP | neutral supercell distorted for a carrier | r2scan+rvv10 | 420 eV | 88 | one point | −942.35481 | −0.693 −0.594 2.103 2.129 |
